# A search for the easiest hydrolysis for TiAuF6: YbTi6CoSbAuF36

Its self-consistent runs, the preliminary ones and those for corrections included. Energies and band edges depend on the cutoff and k-points, and different programs and functionals share no zero
| Program | Functional | Cutoff (eV) | Cell | Å³/atom | k-points | Energy (eV) | Pressure (GPa) | Largest force (eV/Å) |
| --- | --- | --- | --- | --- | --- | --- | --- | --- |
| VASP | r2scan+rvv10 (spin) | 500 | Au6F16 | 15.320 | 10 | −366.03844 |  | 0.1530 |
| VASP | r2scan+rvv10 (spin) | 600 | Au6F16 | 13.992 | 7 | −366.25218 | 0.028 | 0.0167 |
| VASP | r2scan+rvv10 | 500 | Au6F16 | 13.992 | 10 | −365.65465 |  | 0.1346 |
| VASP | r2scan+rvv10 (spin) | 500 | Au6F16 | 13.992 | 10 | −366.29552 |  | 0.0313 |
| VASP | r2scan+rvv10 (spin) | 500 | Au6F16 | 13.992 | 10 | −366.29472 |  | 0.0306 |
| VASP | r2scan+rvv10 (spin) | 600 | Au6F16 | 13.992 | 28 | −366.25680 | 0.025 | 0.0154 |
| VASP | r2scan+rvv10 (spin) | 500 | F8Ti2 | 12.871 | 9 | −88.83157 |  | 0.1337 |
| VASP | r2scan+rvv10 | 600 | F8Ti2 | 12.195 | 9 | −88.89187 | 0.122 | 0.0317 |
| VASP | r2scan+rvv10 | 600 | F8Ti2 | 12.195 | 30 | −88.89255 | 0.163 | 0.0321 |
| VASP | r2scan+rvv10 | 600 | O1H2 | 650.000 | 1 | −15.06425 | −0.002 | 0.0013 |
| VASP | r2scan+rvv10 | 600 | O1H2 | 650.000 | 1 | −15.06426 | −0.002 | 0.0012 |
| VASP | r2scan+rvv10 | 600 | F1H1 | 975.000 | 1 | −9.02222 | 0.001 | 0.0003 |
| VASP | r2scan+rvv10 | 600 | F1H1 | 975.000 | 1 | −9.02222 | 0.001 | 0.0004 |
| VASP | r2scan+rvv10 (spin) | 500 | Au2O2F2 | 13.942 | 28 | −119.82639 |  | 0.0743 |
| VASP | r2scan+rvv10 | 600 | Au2O2F2 | 13.752 | 19 | −119.85183 | 0.099 | 0.0246 |
| VASP | r2scan+rvv10 | 600 | Au2O2F2 | 13.752 | 141 | −119.84385 | 0.060 | 0.0312 |
| VASP | r2scan+rvv10 (spin) | 500 | F6Ti1Au1 | 14.451 | 26 | −102.16054 |  | 0.0946 |
| VASP | r2scan+rvv10 (spin) | 600 | F6Ti1Au1 | 13.488 | 14 | −102.21180 | 0.064 | 0.0244 |
| VASP | r2scan+rvv10 (spin) | 600 | F6Ti1Au1 | 13.493 | 19 | −102.21248 | 0.002 | 0.0035 |
| VASP | r2scan+rvv10 | 500 | F6Ti1Au1 | 13.493 | 26 | −101.88820 |  | 0.1297 |
| VASP | r2scan+rvv10 (spin) | 500 | F6Ti1Au1 | 13.493 | 26 | −102.20663 |  | 0.0167 |
| VASP | r2scan+rvv10 (spin) | 500 | F12Ti2Au2 | 13.493 | 14 | −204.42669 |  | 0.0264 |
| VASP | r2scan+rvv10 (spin) | 500 | F6Ti1Au1 | 13.493 | 26 | −102.20659 |  | 0.0163 |
| VASP | r2scan+rvv10 (spin) | 500 | F12Ti2Au2 | 13.493 | 14 | −204.42432 |  | 0.0183 |
| VASP | r2scan+rvv10 (spin) | 500 | F6Ti1Au1 | 13.493 | 26 | −102.20601 |  | 0.0165 |
| VASP | r2scan+rvv10 (spin) | 500 | F12Ti2Au2 | 13.493 | 14 | −204.41821 |  | 0.0309 |
| VASP | r2scan+rvv10 (spin) | 500 | F12Ti2Au2 | 13.493 | 14 | −204.43748 |  | 0.0281 |
| VASP | r2scan+rvv10 (spin) | 600 | F12Ti2Au2 | 13.493 | 46 | −204.43632 | 0.035 | 0.0127 |
| VASP | r2scan+rvv10 (spin) | 500 | F6Ti1Au1 | 14.451 | 63 | −102.16047 |  | 0.0945 |
| VASP | r2scan+rvv10 (spin) | 500 | F12Ti2Au2 | 14.451 | 37 | −204.34453 |  | 0.1044 |
| VASP | r2scan+rvv10 (spin) | 500 | F6Ti1Au1 | 14.451 | 74 | −102.16137 |  | 0.0946 |
| VASP | r2scan+rvv10 (spin) | 600 | F12Ti2Au2 | 14.451 | 46 | −204.33315 | −1.497 | 0.0846 |
